# A comparison of methods: Na2Li2TiSiF12

The nominal charges in Na2Li2TiSiF12 are Na +1, Li +1, Ti +4, Si +4 and F -1.

VASP's OUTCAR for polymorph F1, relaxed in r2SCAN+D3(BJ)
  FREE ENERGIE OF THE ION-ELECTRON SYSTEM (eV)
  ---------------------------------------------------
  free  energy   TOTEN  =      -139.43002966 eV
  energy  without entropy=     -139.43002966  energy(sigma->0) =     -139.43002966
 Edisp (eV)   -1.05743
  in kB      -4.98347    -5.00317    -5.03908     0.00000     0.00000    -0.01021
  external pressure =       -5.01 kB  Pullay stress =        0.00 kB
 VOLUME and BASIS-vectors are now :
 -----------------------------------------------------------------------------
  energy-cutoff  :      600.00
  volume of cell :      204.30
      direct lattice vectors                 reciprocal lattice vectors
    -4.766355074  0.000000000  0.000901824    -0.209804808  0.000000000 -0.004669630
     0.110317378  0.000000000 -4.956520478    -0.000038173  0.000000000 -0.201755287
     0.000000000 -8.647894542  0.000000000     0.000000000 -0.115635083  0.000000000
  length of vectors
     4.766355159  4.957747994  8.647894542     0.209856768  0.201755291  0.115635083

VASP's OUTCAR for polymorph F1, relaxed in r2SCAN+D4
  FREE ENERGIE OF THE ION-ELECTRON SYSTEM (eV)
  ---------------------------------------------------
  free  energy   TOTEN  =      -138.96628627 eV
  energy  without entropy=     -138.96628627  energy(sigma->0) =     -138.96628627
  Edisp (eV):   -0.58640
  in kB      -5.00923    -4.98928    -5.03489     0.00000     0.00000    -0.02011
  external pressure =       -5.01 kB  Pullay stress =        0.00 kB
 VOLUME and BASIS-vectors are now :
 -----------------------------------------------------------------------------
  energy-cutoff  :      600.00
  volume of cell :      206.14
      direct lattice vectors                 reciprocal lattice vectors
    -4.786721067 -0.000000000  0.000679392    -0.208911934 -0.000000000 -0.004648229
     0.110553283  0.000000000 -4.968752930    -0.000028565 -0.000000000 -0.201258379
     0.000000000 -8.667067839  0.000000000     0.000000000 -0.115379275  0.000000000
  length of vectors
     4.786721115  4.969982667  8.667067839     0.208963639  0.201258381  0.115379275

VASP's OUTCAR for polymorph S45, relaxed in r2SCAN+D3(BJ)
  FREE ENERGIE OF THE ION-ELECTRON SYSTEM (eV)
  ---------------------------------------------------
  free  energy   TOTEN  =      -418.18935452 eV
  energy  without entropy=     -418.18935452  energy(sigma->0) =     -418.18935452
 Edisp (eV)   -3.17764
  in kB      -4.54701    -4.65120    -4.50908    -0.00707     0.02009    -0.01586
  external pressure =       -4.57 kB  Pullay stress =        0.00 kB
 VOLUME and BASIS-vectors are now :
 -----------------------------------------------------------------------------
  energy-cutoff  :      600.00
  volume of cell :      611.41
      direct lattice vectors                 reciprocal lattice vectors
     8.534361458  0.000906080 -0.001643884     0.117186411  0.000034348  0.067659542
    -0.000828105  9.693745943 -0.003486873     0.000002082  0.103183642  0.067683988
    -4.267036094 -4.849383621  7.392973729     0.000026058  0.000048674  0.135310535
  length of vectors
     8.534361664  9.693746605  9.817340734     0.135316185  0.123401727  0.135310546

VASP's OUTCAR for polymorph S45, relaxed in r2SCAN+D4
  FREE ENERGIE OF THE ION-ELECTRON SYSTEM (eV)
  ---------------------------------------------------
  free  energy   TOTEN  =      -416.79545791 eV
  energy  without entropy=     -416.79545791  energy(sigma->0) =     -416.79545791
  Edisp (eV):   -1.75937
  in kB      -4.71103    -4.76436    -4.70509    -0.00641    -0.00008    -0.00852
  external pressure =       -4.73 kB  Pullay stress =        0.00 kB
 VOLUME and BASIS-vectors are now :
 -----------------------------------------------------------------------------
  energy-cutoff  :      600.00
  volume of cell :      616.99
      direct lattice vectors                 reciprocal lattice vectors
     8.555068545  0.001400368 -0.002029502     0.116905779  0.000020171  0.067495254
    -0.000271017  9.734110747 -0.002439598    -0.000000805  0.102748439  0.067503206
    -4.277999276 -4.869012458  7.411203338     0.000032013  0.000033828  0.134971558
  length of vectors
     8.555068900  9.734111056  9.845531730     0.134991003  0.122938702  0.134971566

VASP's OUTCAR for polymorph S45, relaxed in r2SCAN+rVV10
  FREE ENERGIE OF THE ION-ELECTRON SYSTEM (eV)
  ---------------------------------------------------
  free  energy   TOTEN  =      -402.56439895 eV
  energy  without entropy=     -402.56439895  energy(sigma->0) =     -402.56439895
  in kB      -4.43011    -4.85573    -4.42869     0.00163    -0.01695    -0.04705
  external pressure =       -4.57 kB  Pullay stress =        0.00 kB
 VOLUME and BASIS-vectors are now :
 -----------------------------------------------------------------------------
  energy-cutoff  :      600.00
  volume of cell :      610.12
      direct lattice vectors                 reciprocal lattice vectors
     8.527580665 -0.000486452 -0.000980328     0.117274340  0.000021185  0.067713801
    -0.001303965  9.688775130 -0.000772860     0.000013672  0.103217624  0.067709100
    -4.263443474 -4.844154662  7.385424111     0.000015568  0.000010804  0.135417912
  length of vectors
     8.527580735  9.688775248  9.807511098     0.135419460  0.123443916  0.135417913

VASP's OUTCAR for polymorph F2, relaxed in r2SCAN+D3(BJ)
  FREE ENERGIE OF THE ION-ELECTRON SYSTEM (eV)
  ---------------------------------------------------
  free  energy   TOTEN  =      -418.21155501 eV
  energy  without entropy=     -418.21155501  energy(sigma->0) =     -418.21155501
 Edisp (eV)   -3.15956
  in kB      -4.92027    -5.01622    -4.99602     0.00000     0.00000    -0.04369
  external pressure =       -4.98 kB  Pullay stress =        0.00 kB
 VOLUME and BASIS-vectors are now :
 -----------------------------------------------------------------------------
  energy-cutoff  :      600.00
  volume of cell :      614.05
      direct lattice vectors                 reciprocal lattice vectors
     7.483920923 -4.320777307 -0.002021916     0.066819390 -0.115719919  0.035129125
     7.483920923  4.320777307 -0.002021916     0.066819390  0.115719919  0.035129125
    -4.992383243 -0.000000000  9.496052142     0.000028455  0.000000000  0.105321879
  length of vectors
     8.641654529  8.641654529 10.728415388     0.138166515  0.138166515  0.105321883

VASP's OUTCAR for polymorph F2, relaxed in r2SCAN+D4
  FREE ENERGIE OF THE ION-ELECTRON SYSTEM (eV)
  ---------------------------------------------------
  free  energy   TOTEN  =      -416.82395442 eV
  energy  without entropy=     -416.82395442  energy(sigma->0) =     -416.82395442
  Edisp (eV):   -1.74841
  in kB      -5.16915    -5.21787    -5.37878     0.00000     0.00000     0.13757
  external pressure =       -5.26 kB  Pullay stress =        0.00 kB
 VOLUME and BASIS-vectors are now :
 -----------------------------------------------------------------------------
  energy-cutoff  :      600.00
  volume of cell :      620.13
      direct lattice vectors                 reciprocal lattice vectors
     7.500193505 -4.330166104 -0.002718615     0.066677612 -0.115469012  0.034941969
     7.500193505  4.330166104 -0.002718615     0.066677612  0.115469012  0.034941969
    -5.004117080 -0.000000000  9.549049038     0.000037966  0.000000000  0.104742366
  length of vectors
     8.660441588  8.660441588 10.780794279     0.137840262  0.137840262  0.104742373

VASP's OUTCAR for polymorph F3, relaxed in r2SCAN+D3(BJ)
  FREE ENERGIE OF THE ION-ELECTRON SYSTEM (eV)
  ---------------------------------------------------
  free  energy   TOTEN  =      -139.39836845 eV
  energy  without entropy=     -139.39836845  energy(sigma->0) =     -139.39836845
 Edisp (eV)   -1.05041
  in kB      -5.15234    -5.16542    -5.17825     0.00000     0.00000    -0.00540
  external pressure =       -5.17 kB  Pullay stress =        0.00 kB
 VOLUME and BASIS-vectors are now :
 -----------------------------------------------------------------------------
  energy-cutoff  :      600.00
  volume of cell :      205.06
      direct lattice vectors                 reciprocal lattice vectors
    -4.764657635  0.000000000  0.000349146    -0.209878674 -0.000000000 -0.000078532
     0.001864513 -0.000000000 -4.982931782    -0.000014706 -0.000000000 -0.200685073
     0.000000000 -8.636925507  0.000000000     0.000000000 -0.115781941  0.000000000
  length of vectors
     4.764657647  4.982932131  8.636925507     0.209878689  0.200685073  0.115781941

VASP's OUTCAR for polymorph F3, relaxed in r2SCAN+D4
  FREE ENERGIE OF THE ION-ELECTRON SYSTEM (eV)
  ---------------------------------------------------
  free  energy   TOTEN  =      -138.93704225 eV
  energy  without entropy=     -138.93704225  energy(sigma->0) =     -138.93704225
  Edisp (eV):   -0.58153
  in kB      -5.14635    -5.29428    -5.12985     0.00000     0.00000     0.03539
  external pressure =       -5.19 kB  Pullay stress =        0.00 kB
 VOLUME and BASIS-vectors are now :
 -----------------------------------------------------------------------------
  energy-cutoff  :      600.00
  volume of cell :      206.99
      direct lattice vectors                 reciprocal lattice vectors
    -4.789586847  0.000000000  0.000297487    -0.208786280  0.000000000 -0.000076023
     0.001818295  0.000000000 -4.993678639    -0.000012438  0.000000000 -0.200253179
     0.000000000 -8.654247274  0.000000000     0.000000000 -0.115550200  0.000000000
  length of vectors
     4.789586856  4.993678970  8.654247274     0.208786294  0.200253179  0.115550200

VASP's OUTCAR for polymorph S34, relaxed in r2SCAN+D3(BJ)
  FREE ENERGIE OF THE ION-ELECTRON SYSTEM (eV)
  ---------------------------------------------------
  free  energy   TOTEN  =      -278.77982103 eV
  energy  without entropy=     -278.77982103  energy(sigma->0) =     -278.77982103
 Edisp (eV)   -2.10194
  in kB      -4.78320    -4.78320    -4.92605     0.00000     0.00000    -0.00000
  external pressure =       -4.83 kB  Pullay stress =        0.00 kB
 VOLUME and BASIS-vectors are now :
 -----------------------------------------------------------------------------
  energy-cutoff  :      600.00
  volume of cell :      409.87
      direct lattice vectors                 reciprocal lattice vectors
     4.990139978  0.000000000  0.000000000     0.200395180  0.115698211 -0.000000000
    -2.495069989  4.321587989  0.000000000    -0.000000000  0.231396422  0.000000000
     0.000000000  0.000000000 19.005818844     0.000000000 -0.000000000  0.052615465
  length of vectors
     4.990139978  4.990139978 19.005818844     0.231396422  0.231396422  0.052615465

VASP's OUTCAR for polymorph S34, relaxed in r2SCAN+D4
  FREE ENERGIE OF THE ION-ELECTRON SYSTEM (eV)
  ---------------------------------------------------
  free  energy   TOTEN  =      -277.85871305 eV
  energy  without entropy=     -277.85871305  energy(sigma->0) =     -277.85871305
  Edisp (eV):   -1.16477
  in kB      -4.88922    -4.88922    -4.97978     0.00000     0.00000    -0.00000
  external pressure =       -4.92 kB  Pullay stress =        0.00 kB
 VOLUME and BASIS-vectors are now :
 -----------------------------------------------------------------------------
  energy-cutoff  :      600.00
  volume of cell :      413.77
      direct lattice vectors                 reciprocal lattice vectors
     5.000737100  0.000000000  0.000000000     0.199970520  0.115453034 -0.000000000
    -2.500368550  4.330765366  0.000000000    -0.000000000  0.230906068  0.000000000
     0.000000000  0.000000000 19.105710788     0.000000000 -0.000000000  0.052340371
  length of vectors
     5.000737100  5.000737100 19.105710788     0.230906068  0.230906068  0.052340371

VASP's OUTCAR for polymorph S34, relaxed in r2SCAN+rVV10
  FREE ENERGIE OF THE ION-ELECTRON SYSTEM (eV)
  ---------------------------------------------------
  free  energy   TOTEN  =      -268.36126897 eV
  energy  without entropy=     -268.36126897  energy(sigma->0) =     -268.36126897
  in kB      -3.53613    -3.53613    -4.18502     0.00000     0.00000     0.00000
  external pressure =       -3.75 kB  Pullay stress =        0.00 kB
 VOLUME and BASIS-vectors are now :
 -----------------------------------------------------------------------------
  energy-cutoff  :      600.00
  volume of cell :      408.43
      direct lattice vectors                 reciprocal lattice vectors
     4.983643568  0.000000000  0.000000000     0.200656405  0.115849029 -0.000000000
    -2.491821784  4.315961933  0.000000000     0.000000000  0.231698058  0.000000000
     0.000000000  0.000000000 18.988455841     0.000000000 -0.000000000  0.052663577
  length of vectors
     4.983643568  4.983643568 18.988455841     0.231698058  0.231698058  0.052663577

VASP's OUTCAR for polymorph S35, relaxed in r2SCAN+D3(BJ)
  FREE ENERGIE OF THE ION-ELECTRON SYSTEM (eV)
  ---------------------------------------------------
  free  energy   TOTEN  =      -278.77925674 eV
  energy  without entropy=     -278.77925674  energy(sigma->0) =     -278.77925674
 Edisp (eV)   -2.10108
  in kB      -4.81012    -4.81012    -4.95436     0.00000     0.00000    -0.00000
  external pressure =       -4.86 kB  Pullay stress =        0.00 kB
 VOLUME and BASIS-vectors are now :
 -----------------------------------------------------------------------------
  energy-cutoff  :      600.00
  volume of cell :      410.03
      direct lattice vectors                 reciprocal lattice vectors
     4.991737354  0.000000000  0.000000000     0.200331053  0.115661187  0.000000000
    -2.495868677  4.322971357  0.000000000     0.000000000  0.231322375  0.000000000
     0.000000000  0.000000000 19.001326383     0.000000000  0.000000000  0.052627905
  length of vectors
     4.991737354  4.991737354 19.001326383     0.231322375  0.231322375  0.052627905

VASP's OUTCAR for polymorph S35, relaxed in r2SCAN+D4
  FREE ENERGIE OF THE ION-ELECTRON SYSTEM (eV)
  ---------------------------------------------------
  free  energy   TOTEN  =      -277.85852859 eV
  energy  without entropy=     -277.85852859  energy(sigma->0) =     -277.85852859
  Edisp (eV):   -1.16446
  in kB      -4.91335    -4.91335    -5.00075     0.00000     0.00000     0.00000
  external pressure =       -4.94 kB  Pullay stress =        0.00 kB
 VOLUME and BASIS-vectors are now :
 -----------------------------------------------------------------------------
  energy-cutoff  :      600.00
  volume of cell :      413.88
      direct lattice vectors                 reciprocal lattice vectors
     5.002152794  0.000000000  0.000000000     0.199913925  0.115420359  0.000000000
    -2.501076397  4.331991393  0.000000000     0.000000000  0.230840717  0.000000000
     0.000000000  0.000000000 19.099950995     0.000000000  0.000000000  0.052356155
  length of vectors
     5.002152794  5.002152794 19.099950995     0.230840717  0.230840717  0.052356155

VASP's OUTCAR for polymorph S40, relaxed in r2SCAN+D3(BJ)
  FREE ENERGIE OF THE ION-ELECTRON SYSTEM (eV)
  ---------------------------------------------------
  free  energy   TOTEN  =      -278.87599766 eV
  energy  without entropy=     -278.87599766  energy(sigma->0) =     -278.87599766
 Edisp (eV)   -2.21098
  in kB      -6.06677    -5.64066    -5.82404     0.00000     0.00000    -0.06432
  external pressure =       -5.84 kB  Pullay stress =        0.00 kB
 VOLUME and BASIS-vectors are now :
 -----------------------------------------------------------------------------
  energy-cutoff  :      600.00
  volume of cell :      390.48
      direct lattice vectors                 reciprocal lattice vectors
     5.115920499  0.000000000  0.001470947     0.195468137  0.000000000  0.000373457
     0.000000000  7.209778688  0.000000000     0.000000000  0.138700513  0.000000000
    -0.020226156  0.000000000 10.586396403    -0.000027160  0.000000000  0.094460798
  length of vectors
     5.115920710  7.209778688 10.586415724     0.195468494  0.138700513  0.094460802

VASP's OUTCAR for polymorph S40, relaxed in r2SCAN+D4
  FREE ENERGIE OF THE ION-ELECTRON SYSTEM (eV)
  ---------------------------------------------------
  free  energy   TOTEN  =      -277.89744322 eV
  energy  without entropy=     -277.89744322  energy(sigma->0) =     -277.89744322
  Edisp (eV):   -1.21829
  in kB      -4.19041    -4.39449    -4.20949     0.00000     0.00000     0.00682
  external pressure =       -4.26 kB  Pullay stress =        0.00 kB
 VOLUME and BASIS-vectors are now :
 -----------------------------------------------------------------------------
  energy-cutoff  :      600.00
  volume of cell :      393.39
      direct lattice vectors                 reciprocal lattice vectors
     5.124873635  0.000000000 -0.002525941     0.195127021  0.000000000  0.000524352
     0.000000000  7.229044636  0.000000000     0.000000000  0.138330865  0.000000000
    -0.028533832  0.000000000 10.618293128     0.000046418  0.000000000  0.094177220
  length of vectors
     5.124874258  7.229044636 10.618331466     0.195127725  0.138330865  0.094177231

VASP's OUTCAR for polymorph S51, relaxed in r2SCAN+D3(BJ)
  FREE ENERGIE OF THE ION-ELECTRON SYSTEM (eV)
  ---------------------------------------------------
  free  energy   TOTEN  =      -278.78809235 eV
  energy  without entropy=     -278.78809235  energy(sigma->0) =     -278.78809235
 Edisp (eV)   -2.14758
  in kB      -5.06297    -5.08219    -5.03972     0.00000     0.00000    -0.00974
  external pressure =       -5.06 kB  Pullay stress =        0.00 kB
 VOLUME and BASIS-vectors are now :
 -----------------------------------------------------------------------------
  energy-cutoff  :      600.00
  volume of cell :      401.71
      direct lattice vectors                 reciprocal lattice vectors
     4.712693928  0.000000000  0.000606792     0.212192731  0.000000000  0.000996412
     0.000000000  8.584338610  0.000000000     0.000000000  0.116491211  0.000000000
    -0.046627606  0.000000000  9.929662480    -0.000012967  0.000000000  0.100708297
  length of vectors
     4.712693967  8.584338610  9.929771956     0.212195071  0.116491211  0.100708298

VASP's OUTCAR for polymorph S51, relaxed in r2SCAN+D4
  FREE ENERGIE OF THE ION-ELECTRON SYSTEM (eV)
  ---------------------------------------------------
  free  energy   TOTEN  =      -277.84310454 eV
  energy  without entropy=     -277.84310454  energy(sigma->0) =     -277.84310454
  Edisp (eV):   -1.18860
  in kB      -5.14979    -5.17299    -5.12850     0.00000     0.00000    -0.02576
  external pressure =       -5.15 kB  Pullay stress =        0.00 kB
 VOLUME and BASIS-vectors are now :
 -----------------------------------------------------------------------------
  energy-cutoff  :      600.00
  volume of cell :      405.13
      direct lattice vectors                 reciprocal lattice vectors
     4.730617564 -0.000000000  0.000934889     0.211388697 -0.000000000  0.000979630
     0.000000000  8.605620109  0.000000000     0.000000000  0.116203131  0.000000000
    -0.046118325  0.000000000  9.951604276    -0.000019859  0.000000000  0.100486219
  length of vectors
     4.730617657  8.605620109  9.951711137     0.211390967  0.116203131  0.100486221

VASP's OUTCAR for polymorph S51, relaxed in r2SCAN+rVV10
  FREE ENERGIE OF THE ION-ELECTRON SYSTEM (eV)
  ---------------------------------------------------
  free  energy   TOTEN  =      -268.38327045 eV
  energy  without entropy=     -268.38327045  energy(sigma->0) =     -268.38327045
  in kB      -5.39809    -5.09514    -4.93258     0.00000     0.00000    -0.03114
  external pressure =       -5.14 kB  Pullay stress =        0.00 kB
 VOLUME and BASIS-vectors are now :
 -----------------------------------------------------------------------------
  energy-cutoff  :      600.00
  volume of cell :      400.75
      direct lattice vectors                 reciprocal lattice vectors
     4.708607551  0.000000000 -0.000054766     0.212377023 -0.000000000  0.001021894
     0.000000000  8.576538697  0.000000000     0.000000000  0.116597154  0.000000000
    -0.047749488 -0.000000000  9.923626846     0.000001172 -0.000000000  0.100769615
  length of vectors
     4.708607551  8.576538697  9.923741723     0.212379482  0.116597154  0.100769615

VASP's OUTCAR for Li2TiF6, relaxed in r2SCAN+D3(BJ)
  FREE ENERGIE OF THE ION-ELECTRON SYSTEM (eV)
  ---------------------------------------------------
  free  energy   TOTEN  =      -148.63843040 eV
  energy  without entropy=     -148.63843040  energy(sigma->0) =     -148.63843040
 Edisp (eV)   -1.13248
  in kB      -8.47453    -8.47453    -8.42047    -0.00000     0.00000     0.00000
  external pressure =       -8.46 kB  Pullay stress =        0.00 kB
 VOLUME and BASIS-vectors are now :
 -----------------------------------------------------------------------------
  energy-cutoff  :      600.00
  volume of cell :      186.84
      direct lattice vectors                 reciprocal lattice vectors
     4.602226652  0.000000000  0.000000000     0.217286126  0.000000000  0.000000000
     0.000000000  4.602226652  0.000000000     0.000000000  0.217286126  0.000000000
     0.000000000  0.000000000  8.821312385     0.000000000  0.000000000  0.113361817
  length of vectors
     4.602226652  4.602226652  8.821312385     0.217286126  0.217286126  0.113361817

VASP's OUTCAR for Li2TiF6, relaxed in r2SCAN+D4
  FREE ENERGIE OF THE ION-ELECTRON SYSTEM (eV)
  ---------------------------------------------------
  free  energy   TOTEN  =      -148.10957625 eV
  energy  without entropy=     -148.10957625  energy(sigma->0) =     -148.10957625
  Edisp (eV):   -0.59699
  in kB      -7.68920    -7.68920    -7.64167    -0.00000     0.00000     0.00000
  external pressure =       -7.67 kB  Pullay stress =        0.00 kB
 VOLUME and BASIS-vectors are now :
 -----------------------------------------------------------------------------
  energy-cutoff  :      600.00
  volume of cell :      188.28
      direct lattice vectors                 reciprocal lattice vectors
     4.612743802  0.000000000  0.000000000     0.216790709  0.000000000  0.000000000
     0.000000000  4.612743802  0.000000000     0.000000000  0.216790709  0.000000000
     0.000000000  0.000000000  8.848646259     0.000000000  0.000000000  0.113011637
  length of vectors
     4.612743802  4.612743802  8.848646259     0.216790709  0.216790709  0.113011637

VASP's OUTCAR for Li2SiF6, relaxed in r2SCAN+D3(BJ)
  FREE ENERGIE OF THE ION-ELECTRON SYSTEM (eV)
  ---------------------------------------------------
  free  energy   TOTEN  =      -199.97679707 eV
  energy  without entropy=     -199.97679707  energy(sigma->0) =     -199.97679707
 Edisp (eV)   -1.59837
  in kB      -5.62250    -5.62250    -5.57573    -0.00000     0.00000    -0.00000
  external pressure =       -5.61 kB  Pullay stress =        0.00 kB
 VOLUME and BASIS-vectors are now :
 -----------------------------------------------------------------------------
  energy-cutoff  :      600.00
  volume of cell :      255.96
      direct lattice vectors                 reciprocal lattice vectors
     0.000000000  0.000000000  4.473063588     0.000000000  0.000000000  0.223560426
     8.128608388  0.000000000  0.000000000     0.123022288  0.071026951  0.000000000
    -4.064304194  7.039581361  0.000000000    -0.000000000  0.142053902  0.000000000
  length of vectors
     4.473063588  8.128608388  8.128608388     0.223560426  0.142053902  0.142053902

VASP's OUTCAR for Li2SiF6, relaxed in r2SCAN+D4
  FREE ENERGIE OF THE ION-ELECTRON SYSTEM (eV)
  ---------------------------------------------------
  free  energy   TOTEN  =      -199.42721405 eV
  energy  without entropy=     -199.42721405  energy(sigma->0) =     -199.42721405
  Edisp (eV):   -1.03912
  in kB      -5.95236    -5.95236    -5.80643    -0.00000     0.00000     0.00000
  external pressure =       -5.90 kB  Pullay stress =        0.00 kB
 VOLUME and BASIS-vectors are now :
 -----------------------------------------------------------------------------
  energy-cutoff  :      600.00
  volume of cell :      257.96
      direct lattice vectors                 reciprocal lattice vectors
     0.000000000  0.000000000  4.488684844     0.000000000  0.000000000  0.222782404
     8.146082667  0.000000000  0.000000000     0.122758391  0.070874590  0.000000000
    -4.073041334  7.054714531  0.000000000    -0.000000000  0.141749180  0.000000000
  length of vectors
     4.488684844  8.146082667  8.146082667     0.222782404  0.141749180  0.141749180

VASP's OUTCAR for Li2SiF6, relaxed in r2SCAN+rVV10
  FREE ENERGIE OF THE ION-ELECTRON SYSTEM (eV)
  ---------------------------------------------------
  free  energy   TOTEN  =      -193.2105063414 eV
  energy  without entropy=     -193.2105063414  energy(sigma->0) =     -193.21050634
  in kB       -4.6187793     -4.6187793     -5.2244004      0.0000000     -0.0000000      0.0000000
  external PRESSURE =      -4.8206530 kB  Pullay stress =       0.0000000 kB
 VOLUME and BASIS-vectors are now :
 -----------------------------------------------------------------------------
  energy-cutoff  :      600.00
  volume of cell :      255.43
      direct lattice vectors                 reciprocal lattice vectors
     0.000000000  0.000000000  4.470052207     0.000000000  0.000000000  0.223711034
     8.122985987 -0.000000000  0.000000000     0.123107439  0.071076113  0.000000000
    -4.061492994  7.034712220  0.000000000     0.000000000  0.142152226  0.000000000
  length of vectors
     4.470052207  8.122985987  8.122985987     0.223711034  0.142152226  0.142152226

VASP's OUTCAR for Na3LiTi2F12, relaxed in r2SCAN+D3(BJ)
  FREE ENERGIE OF THE ION-ELECTRON SYSTEM (eV)
  ---------------------------------------------------
  free  energy   TOTEN  =      -292.62995828 eV
  energy  without entropy=     -292.62995828  energy(sigma->0) =     -292.62995828
 Edisp (eV)   -2.12932
  in kB      -5.03404    -5.03404    -5.00448     0.00000     0.00000     0.00000
  external pressure =       -5.02 kB  Pullay stress =        0.00 kB
 VOLUME and BASIS-vectors are now :
 -----------------------------------------------------------------------------
  energy-cutoff  :      600.00
  volume of cell :      454.98
      direct lattice vectors                 reciprocal lattice vectors
     5.059212795  0.000000000  0.000000000     0.197659209  0.000000000  0.000000000
     0.000000000  5.059212795  0.000000000     0.000000000  0.197659209  0.000000000
     0.000000000  0.000000000 17.775817143     0.000000000  0.000000000  0.056256204
  length of vectors
     5.059212795  5.059212795 17.775817143     0.197659209  0.197659209  0.056256204

VASP's OUTCAR for Na3LiTi2F12, relaxed in r2SCAN+D4
  FREE ENERGIE OF THE ION-ELECTRON SYSTEM (eV)
  ---------------------------------------------------
  free  energy   TOTEN  =      -291.56592396 eV
  energy  without entropy=     -291.56592396  energy(sigma->0) =     -291.56592396
  Edisp (eV):   -1.04736
  in kB      -5.30008    -5.30008    -5.19554     0.00000     0.00000     0.00000
  external pressure =       -5.27 kB  Pullay stress =        0.00 kB
 VOLUME and BASIS-vectors are now :
 -----------------------------------------------------------------------------
  energy-cutoff  :      600.00
  volume of cell :      459.85
      direct lattice vectors                 reciprocal lattice vectors
     5.076446800  0.000000000  0.000000000     0.196988177  0.000000000  0.000000000
     0.000000000  5.076446800  0.000000000     0.000000000  0.196988177  0.000000000
     0.000000000  0.000000000 17.844208112     0.000000000  0.000000000  0.056040593
  length of vectors
     5.076446800  5.076446800 17.844208112     0.196988177  0.196988177  0.056040593

VASP's OUTCAR for Na3LiTi2F12, relaxed in r2SCAN+rVV10
  FREE ENERGIE OF THE ION-ELECTRON SYSTEM (eV)
  ---------------------------------------------------
  free  energy   TOTEN  =      -281.2243153071 eV
  energy  without entropy=     -281.2243153071  energy(sigma->0) =     -281.22431531
  in kB       -5.1725251     -5.1725251     -5.3388255      0.0000000      0.0000000      0.0000000
  external PRESSURE =      -5.2279585 kB  Pullay stress =       0.0000000 kB
 VOLUME and BASIS-vectors are now :
 -----------------------------------------------------------------------------
  energy-cutoff  :      600.00
  volume of cell :      454.11
      direct lattice vectors                 reciprocal lattice vectors
     5.054952983  0.000000000  0.000000000     0.197825777  0.000000000  0.000000000
     0.000000000  5.054952983  0.000000000     0.000000000  0.197825777  0.000000000
     0.000000000  0.000000000 17.771695795     0.000000000  0.000000000  0.056269250
  length of vectors
     5.054952983  5.054952983 17.771695795     0.197825777  0.197825777  0.056269250

VASP's OUTCAR for LiF, relaxed in r2SCAN+D3(BJ)
  FREE ENERGIE OF THE ION-ELECTRON SYSTEM (eV)
  ---------------------------------------------------
  free  energy   TOTEN  =       -13.78564266 eV
  energy  without entropy=      -13.78564266  energy(sigma->0) =      -13.78564266
 Edisp (eV)   -0.17793
  in kB      -4.79903    -4.79903    -4.79903     0.00000    -0.00000     0.00000
  external pressure =       -4.80 kB  Pullay stress =        0.00 kB
 VOLUME and BASIS-vectors are now :
 -----------------------------------------------------------------------------
  energy-cutoff  :      600.00
  volume of cell :       15.55
      direct lattice vectors                 reciprocal lattice vectors
    -0.000000000  1.980979367  1.980979367    -0.252400408  0.252400408  0.252400408
     1.980979367 -0.000000000  1.980979367     0.252400408 -0.252400408  0.252400408
     1.980979367  1.980979367 -0.000000000     0.252400408  0.252400408 -0.252400408
  length of vectors
     2.801527888  2.801527888  2.801527888     0.437170330  0.437170330  0.437170330

VASP's OUTCAR for LiF, relaxed in r2SCAN+D4
  FREE ENERGIE OF THE ION-ELECTRON SYSTEM (eV)
  ---------------------------------------------------
  free  energy   TOTEN  =       -13.66429412 eV
  energy  without entropy=      -13.66429412  energy(sigma->0) =      -13.66429412
  Edisp (eV):   -0.05459
  in kB      -3.28139    -3.28139    -3.28139     0.00000     0.00000    -0.00000
  external pressure =       -3.28 kB  Pullay stress =        0.00 kB
 VOLUME and BASIS-vectors are now :
 -----------------------------------------------------------------------------
  energy-cutoff  :      600.00
  volume of cell :       15.76
      direct lattice vectors                 reciprocal lattice vectors
     0.000000000  1.990061437  1.990061437    -0.251248525  0.251248525  0.251248525
     1.990061437 -0.000000000  1.990061437     0.251248525 -0.251248525  0.251248525
     1.990061437  1.990061437 -0.000000000     0.251248525  0.251248525 -0.251248525
  length of vectors
     2.814371875  2.814371875  2.814371875     0.435175210  0.435175210  0.435175210

VASP's OUTCAR for LiF, relaxed in r2SCAN+rVV10
  FREE ENERGIE OF THE ION-ELECTRON SYSTEM (eV)
  ---------------------------------------------------
  free  energy   TOTEN  =       -13.2839021488 eV
  energy  without entropy=      -13.2839021488  energy(sigma->0) =      -13.28390215
  in kB       -3.5555672     -3.5555672     -3.5555672     -0.0000000     -0.0000000      0.0000000
  external PRESSURE =      -3.5555672 kB  Pullay stress =       0.0000000 kB
 VOLUME and BASIS-vectors are now :
 -----------------------------------------------------------------------------
  energy-cutoff  :      600.00
  volume of cell :       15.68
      direct lattice vectors                 reciprocal lattice vectors
     0.000000000  1.986778950  1.986778950    -0.251663629  0.251663629  0.251663629
     1.986778950  0.000000000  1.986778950     0.251663629 -0.251663629  0.251663629
     1.986778950  1.986778950 -0.000000000     0.251663629  0.251663629 -0.251663629
  length of vectors
     2.809729737  2.809729737  2.809729737     0.435894191  0.435894191  0.435894191

VASP's OUTCAR for SiF4 gas, relaxed in r2SCAN+D3(BJ)
  FREE ENERGIE OF THE ION-ELECTRON SYSTEM (eV)
  ---------------------------------------------------
  free  energy   TOTEN  =       -37.83257885 eV
  energy  without entropy=      -37.83257885  energy(sigma->0) =      -37.83257885
 Edisp (eV)   -0.01628
  in kB      -0.05242    -0.03603    -0.05875     0.00118     0.00016     0.00239
  external pressure =       -0.05 kB  Pullay stress =        0.00 kB
 VOLUME and BASIS-vectors are now :
 -----------------------------------------------------------------------------
  energy-cutoff  :      600.00
  volume of cell :     2550.85
      direct lattice vectors                 reciprocal lattice vectors
    13.446910000  0.000000000 -0.000000000     0.074366527 -0.000000000 -0.000000000
     0.000000000 13.725350000  0.000000000    -0.000000000  0.072857887 -0.000000000
     0.000000000  0.000000000 13.820970000     0.000000000 -0.000000000  0.072353822
  length of vectors
    13.446910000 13.725350000 13.820970000     0.074366527  0.072857887  0.072353822

VASP's OUTCAR for SiF4 gas, relaxed in r2SCAN+D4
  FREE ENERGIE OF THE ION-ELECTRON SYSTEM (eV)
  ---------------------------------------------------
  free  energy   TOTEN  =       -37.83594295 eV
  energy  without entropy=      -37.83594295  energy(sigma->0) =      -37.83594295
  Edisp (eV):   -0.01967
  in kB      -0.04567    -0.02951    -0.05236     0.00108     0.00010     0.00240
  external pressure =       -0.04 kB  Pullay stress =        0.00 kB
 VOLUME and BASIS-vectors are now :
 -----------------------------------------------------------------------------
  energy-cutoff  :      600.00
  volume of cell :     2550.85
      direct lattice vectors                 reciprocal lattice vectors
    13.446910000  0.000000000  0.000000000     0.074366527 -0.000000000 -0.000000000
     0.000000000 13.725350000  0.000000000     0.000000000  0.072857887 -0.000000000
     0.000000000  0.000000000 13.820970000     0.000000000 -0.000000000  0.072353822
  length of vectors
    13.446910000 13.725350000 13.820970000     0.074366527  0.072857887  0.072353822

VASP's OUTCAR for SiF4 gas, relaxed in r2SCAN+rVV10
  FREE ENERGIE OF THE ION-ELECTRON SYSTEM (eV)
  ---------------------------------------------------
  free  energy   TOTEN  =       -36.4236087356 eV
  energy  without entropy=      -36.4236087356  energy(sigma->0) =      -36.42360874
  in kB       -0.0711175     -0.0520893     -0.0768412      0.0004310     -0.0014620      0.0023500
  external PRESSURE =      -0.0666827 kB  Pullay stress =       0.0000000 kB
 VOLUME and BASIS-vectors are now :
 -----------------------------------------------------------------------------
  energy-cutoff  :      600.00
  volume of cell :     2550.85
      direct lattice vectors                 reciprocal lattice vectors
    13.446910000  0.000000000  0.000000000     0.074366527 -0.000000000 -0.000000000
     0.000000000 13.725350000  0.000000000    -0.000000000  0.072857887 -0.000000000
     0.000000000  0.000000000 13.820970000    -0.000000000 -0.000000000  0.072353822
  length of vectors
    13.446910000 13.725350000 13.820970000     0.074366527  0.072857887  0.072353822

VASP's OUTCAR for Na2TiF6, relaxed in r2SCAN+D3(BJ)
  FREE ENERGIE OF THE ION-ELECTRON SYSTEM (eV)
  ---------------------------------------------------
  free  energy   TOTEN  =      -218.28683245 eV
  energy  without entropy=     -218.28683245  energy(sigma->0) =     -218.28683245
 Edisp (eV)   -1.58052
  in kB      -5.26769    -5.26769    -4.95494     0.00000    -0.00000    -0.00000
  external pressure =       -5.16 kB  Pullay stress =        0.00 kB
 VOLUME and BASIS-vectors are now :
 -----------------------------------------------------------------------------
  energy-cutoff  :      600.00
  volume of cell :      359.80
      direct lattice vectors                 reciprocal lattice vectors
     0.000000000  0.000000000  5.012531480    -0.000000000 -0.000000000  0.199499994
     9.104094859 -0.000000000  0.000000000     0.109840683  0.063416548 -0.000000000
    -4.552047430  7.884377426  0.000000000     0.000000000  0.126833096 -0.000000000
  length of vectors
     5.012531480  9.104094859  9.104094859     0.199499994  0.126833096  0.126833096

VASP's OUTCAR for Na2TiF6, relaxed in r2SCAN+D4
  FREE ENERGIE OF THE ION-ELECTRON SYSTEM (eV)
  ---------------------------------------------------
  free  energy   TOTEN  =      -217.47693876 eV
  energy  without entropy=     -217.47693876  energy(sigma->0) =     -217.47693876
  Edisp (eV):   -0.75797
  in kB      -5.18284    -5.18284    -4.87319     0.00000     0.00000     0.00000
  external pressure =       -5.08 kB  Pullay stress =        0.00 kB
 VOLUME and BASIS-vectors are now :
 -----------------------------------------------------------------------------
  energy-cutoff  :      600.00
  volume of cell :      363.44
      direct lattice vectors                 reciprocal lattice vectors
     0.000000000  0.000000000  5.038487722     0.000000000  0.000000000  0.198472251
     9.126392500 -0.000000000  0.000000000     0.109572320  0.063261608  0.000000000
    -4.563196250  7.903687750  0.000000000     0.000000000  0.126523217  0.000000000
  length of vectors
     5.038487722  9.126392500  9.126392500     0.198472251  0.126523217  0.126523217

VASP's OUTCAR for Na2TiF6, relaxed in r2SCAN+rVV10
  FREE ENERGIE OF THE ION-ELECTRON SYSTEM (eV)
  ---------------------------------------------------
  free  energy   TOTEN  =      -209.4346206106 eV
  energy  without entropy=     -209.4346206106  energy(sigma->0) =     -209.43462061
  in kB       -4.2440426     -4.2440426     -4.7046191      0.0000000     -0.0000000      0.0000000
  external PRESSURE =      -4.3975681 kB  Pullay stress =       0.0000000 kB
 VOLUME and BASIS-vectors are now :
 -----------------------------------------------------------------------------
  energy-cutoff  :      600.00
  volume of cell :      358.40
      direct lattice vectors                 reciprocal lattice vectors
     0.000000000  0.000000000  5.008852477     0.000000000  0.000000000  0.199646527
     9.089672288 -0.000000000  0.000000000     0.110014967  0.063517171  0.000000000
    -4.544836144  7.871887113  0.000000000     0.000000000  0.127034342  0.000000000
  length of vectors
     5.008852477  9.089672288  9.089672288     0.199646527  0.127034342  0.127034342
